# Excerpts of the magnetic runs: VCo5F20 (part 4 of 5)

These runs are our DFT code's, and start from VASP's structure. Unless another functional is named they are based on r²SCAN, with a Hubbard U where the polymorph has one.

The nominal charges in VCo5F20 are V +5, Co +3 and F -1.

Our DFT code, U-ramping in r²SCAN+U, polymorph S5 (some columns)
ramp step   1: up U = 0.0000 eV  F+E_penalty+E_count = -89541.67157474 eV  (n_scf = 76, accepted)
ramp step   2: up U = 0.2500 eV  F+E_penalty+E_count = -89540.78886182 eV  (n_scf = 52, accepted)
ramp step   3: up U = 0.5000 eV  F+E_penalty+E_count = -89539.92593279 eV  (n_scf = 53, accepted)
ramp step   4: up U = 1.0000 eV  F+E_penalty+E_count = -89538.25138426 eV  (n_scf = 52, accepted)
ramp step   5: up U = 1.5000 eV  F+E_penalty+E_count = -89536.62581759 eV  (n_scf = 47, accepted)
ramp step   6: up U = 2.2500 eV  F+E_penalty+E_count = -89534.25557998 eV  (n_scf = 51, accepted)
ramp step   7: up U = 3.0000 eV  F+E_penalty+E_count = -89531.95944101 eV  (n_scf = 54, accepted)
ramp step   8: up U = 3.7500 eV  F+E_penalty+E_count = -89529.73321194 eV  (n_scf = 55, accepted)
ramp step   9: up U = 4.5000 eV  F+E_penalty+E_count = -89527.57481315 eV  (n_scf = 57, accepted)
ramp step  10: up U = 4.7700 eV  F+E_penalty+E_count = -89526.81416757 eV  (n_scf = 47, accepted)

The routes to the ground state at that U, polymorph S5. Each is named for its start, which the run is free to leave. The fillings tried have the nominal charge's count of electrons, or one within an electron of it. Where none of them beat the state that the search began with, an element's lowest filling is that state's
route                          E (eV)        gap (eV)  moments (μB)
lowest of all                  -89528.68272  2.635     F |m| 0.00 to 0.30 Co |m| 3.01 to 3.19
each element's lowest filling  -89528.00746  1.835     F |m| 0.00 to 0.31 Co |m| 3.02 to 3.22
Our code's search              -89528.68272  2.635     F |m| 0.00 to 0.30 Co |m| 3.01 to 3.19
U-ramping                      -89526.81417  1.163     F |m| 0.00 to 0.30 Co |m| 1.92 to 3.21

Unlike fillings after relaxation of the cell and atoms in r²SCAN+U+D4, polymorph S5. The spin orders are calculated on filling 1
state      atoms  volume (Å³ an atom)  space group  E (eV)        gap (eV)  moments (μB)
filling 1  52     13.439               P1           -89530.38376  2.048     F |m| 0.00 to 0.31 Co |m| 3.02 to 3.21
filling 2  52     13.217               P1           -89524.3066   0.623     F |m| 0.00 to 0.18 Co |m| 1.88 to 1.92
filling 3  52     13.342               P1           -89528.72853  1.377     F |m| 0.00 to 0.31 Co |m| 1.90 to 3.20

The same in HSE06+D4, polymorph S5
state      E (eV)        gap (eV)  moments (μB)
filling 1  -89398.26808  2.759     F |m| 0.00 to 0.33 Co |m| 0.01 to 3.21
filling 3  -89397.76966  2.877     F |m| 0.00 to 0.33 Co |m| 0.02 to 3.21
filling 2  -89392.95305  1.944     F |m| 0.00 to 0.10 Co |m| 1.75 to 1.77

The primitive cell to which the supercells and wavevectors below refer, and its spins, polymorph S5
a =   5.3356  -0.0001   0.0181  (Å; length 5.336)
b =   0.0016   9.6719  -0.0007  (Å; length 9.672)
c =   2.0930   2.5061  13.5491  (Å; length 13.937)
element  fractional position   moment (μB)
Co       0.4428 0.4374 0.3530  +3.18
Co       0.0694 0.7485 0.0961  +3.20
Co       0.1598 0.1294 0.5520  +3.03
Co       0.9371 0.6793 0.3643  +3.21
Co       0.5685 0.9999 0.0971  +3.20
Co       0.4369 0.9305 0.3646  +3.21
Co       0.0648 0.2514 0.0885  +3.21
Co       0.6578 0.3844 0.5535  +3.02
Co       0.9420 0.1787 0.3528  +3.18
Co       0.5651 0.5016 0.0888  +3.21

Collinear spin orders in r²SCAN+U, polymorph S5: the lowest 14 of 32, each against parallel spins in its own supercell (rows of the matrix on the primitive cell)
supercell    spins                 above parallel (meV a primitive cell)  gap (eV)
100/010/001  uuddduuudd            -750.087                               2.92
100/010/001  uuudduuddd            -695.211                               2.90
100/010/001  uddduududu            -629.810                               2.90
100/010/001  uuuudduddd            -602.952                               2.92
100/010/001  ududuudddu            -573.262                               2.87
100/010/001  uudddududu            -553.795                               2.69
100/010/001  uddduuuudd            -537.032                               2.70
100/010/001  uduuududdd            -527.016                               2.69
100/010/001  udduuddudu            -524.672                               2.87
100/010/001  uududduudd            -507.940                               2.88
100/010/001  uuuddudddu            -498.372                               2.68
200/010/001  dudududdduuddddduuud  -455.006                               2.52
100/010/001  uuududduud            -454.856                               2.58
100/010/001  ududuuuddu            -449.079                               2.50

The order that is called the lowest from here on, polymorph S5
uuddduuudd in 100/010/001

Heisenberg fit, E = −Σ J s·s′ over pairs of unit spins within 8.25 Å, polymorph S5: 32 orders, rms energy 445.044 meV, rms miss of an order that is left out 21.587 meV
pair   distance (Å)  pairs a cell  J (meV)         error (meV)
Co–Co  3.13–3.14     2             -6.890          1.836
Co–Co  3.57–3.66     24            -15.012         0.266
Co–Co  3.82–3.84     2             -2.990          1.635
Co–Co  4.62–4.80     4             -0.353          1.252
Co–Co  4.83–4.92     8             0.175           0.703
Co–Co  5.04–5.24     14            -0.173          0.388
Co–Co  5.34–5.50     12            -0.483          0.361
Co–Co  5.61–5.72     6             -0.448          0.591
Co–Co  5.92–6.12     8             -0.193          0.396
Co–Co  6.34–6.50     8             not determined
Co–Co  6.56–6.74     8             not determined
Co–Co  6.83–6.86     2             not determined
Co–Co  7.17–7.36     19            not determined
Co–Co  7.38–7.52     6             not determined
Co–Co  7.65–7.81     29            not determined
Co–Co  7.89–8.06     17            not determined
Co–Co  8.10–8.18     7             not determined

Our DFT code, HSE06, polymorph S5, the lowest order, run in supercell 100/010/001
Crystal: 52 atoms, lattice volume = 698.843 Å³
Magnetization: 0.0000 μB (238.0000 up, 238.0000 down)
Absolute magnetization: 37.6645 μB (∫|ρ↑−ρ↓|, with the PAW one-centre terms)
E sigma→0 (E₀):  -89395.860319 eV

Our DFT code, HSE06, polymorph S5, a rival (uuudduuddd in 100/010/001), run in supercell 100/010/001
Crystal: 52 atoms, lattice volume = 698.843 Å³
Magnetization: 0.0000 μB (238.0000 up, 238.0000 down)
Absolute magnetization: 37.6695 μB (∫|ρ↑−ρ↓|, with the PAW one-centre terms)
E sigma→0 (E₀):  -89395.804740 eV

That rival above the lowest order, polymorph S5. It is the closest among the orders that fit one supercell with the lowest, kept their moments before the hybrid and differ from it in the fitted pairs' alignments. The hybrid's difference is rounded to a hundredth of a meV
functional  meV a primitive cell
r²SCAN+U    54.876
HSE06       55.580

Classical Monte Carlo on the fitted couplings, without anisotropy, polymorph S5. Those that aren't determined keep the damped fit's own values. The order parameter m is the root of the spins' share in their strongest wavevector, and the other columns are the largest cell's. χ is from the net moment's mean square with nothing subtracted, so in a cell with a net moment it grows with the cell
T (K)  m, 480 spins  m, 1280 spins  m, 2880 spins  C (k_B a spin)  χ (μB/T a spin)  net moment / saturation  wavevector
7.34   0.834         0.749          0.680          0.90            0.00289          0.002                    0 0 0.5
9.74   0.786         0.679          0.760          1.08            0.00261          0.002                    0 0 0.25
12     0.777         0.625          0.782          0.71            0.00303          0.002                    0 0 0.25
16     0.955         0.815          0.672          1.14            0.00331          0.003                    0 0 0.25
20     0.801         0.751          0.756          0.99            0.00312          0.003                    0 0 0.25
26.2   0.798         0.793          0.803          1.06            0.00283          0.003                    0 0 0.25
34.8   0.811         0.693          0.690          1.30            0.00284          0.004                    0 0 0
46.2   0.792         0.696          0.735          1.03            0.00304          0.004                    0 0 0.25
57.1   0.790         0.648          0.717          1.01            0.00297          0.005                    0 0 0.5
75.8   0.739         0.611          0.633          1.29            0.00319          0.006                    0 0 0.5
93.7   0.654         0.618          0.574          1.32            0.0031           0.006                    0 0 0.25
124    0.588         0.505          0.497          1.12            0.00331          0.007                    0 0 0.25
154    0.486         0.423          0.393          1.30            0.00327          0.008                    0 0 0.25
204    0.296         0.225          0.160          0.88            0.0034           0.010                    0 0 0.25
271    0.254         0.166          0.117          0.51            0.00322          0.011                    0 0 0.25
335    0.244         0.158          0.109          0.26            0.00296          0.011                    0 0.167 0.75

Peaks in that Monte Carlo, polymorph S5
spins  peak of m's variance (K)  maximum of smoothed C (K)  its height (k_B a spin)
480    34.41                     177                        1.53
1280   13.95                     165                        1.60
2880   24.24                     177                        1.48
peak of m's variance for 8 sets of couplings drawn from the fit's errors, each cooled through half as many temperatures, 480 spins (K): 104.03, 35.0, 79.09, 37.8, 71.3, 66.98, 91.52, 23.27
their standard deviation (K): 28.87
m at the lowest temperature (2 K), from the smallest cell to the largest: 0.760, 0.733, 0.802
the largest cell's strongest wavevector at the 21 temperatures below the peak: 0 0 0.25 at 12; 0 0 0.5 at 6; 0 0 0 at 3
its highest m there: 0.860
m stays large well above the peak of its variance, so that peak may lie below the temperature at which the order is lost
changes of that wavevector where m > 0.7: 5.0–9.74 K, [0.0, 0.0, 0.5] to [0.0, 0.0, 0.25]; 12.04–12.92 K, [0.0, 0.0, 0.25] to [0.0, 0.0, 0.0]; 13.87–18.41 K, [0.0, 0.0, 0.0] to [0.0, 0.0, 0.5]; 18.41–20.0 K, [0.0, 0.0, 0.5] to [0.0, 0.0, 0.25]

The lowest order after its own relaxation in r²SCAN+U+D4, polymorph S5
state         atoms  volume (Å³ an atom)  space group  E (eV)        gap (eV)  moments (μB)
lowest order  52     13.499               P1           -89531.16815  2.985     F |m| 0.00 to 0.30 Co |m| 3.00 to 3.18



Our DFT code, the lowest of the runs with spin–orbit coupling, polymorph S5. Fully relativistic potentials give this energy a zero of its own.
  R²SCAN+U gives a shell that isn't half full too little orbital moment, in an f shell by several times, so its orbital and total
  moments here are unreliable
Magnetization: |M| = 0.0066 μB,  M = (-0.0045, +0.0000, +0.0048) μB
E sigma→0 (E₀):  -89511.591764 eV
--- Hubbard shell moments (per corrected site; Tr N in electrons; μ in μ_B) ---
  shell 0 (Co): Tr N=6.6242  μ_S=(-0.0001, +3.3177, +0.0002)  μ_L=(-0.0007, +0.0583, -0.0017)  μ=(-0.0008, +3.3761, -0.0015)
  shell 1 (Co): Tr N=6.6040  μ_S=(-0.0004, +3.3255, +0.0001)  μ_L=(-0.0039, +0.0690, +0.0020)  μ=(-0.0043, +3.3945, +0.0021)
  shell 2 (Co): Tr N=6.6780  μ_S=(-0.0001, -3.2629, +0.0002)  μ_L=(-0.0006, -0.0666, +0.0072)  μ=(-0.0007, -3.3295, +0.0074)
  shell 3 (Co): Tr N=6.6052  μ_S=(-0.0003, -3.3284, +0.0005)  μ_L=(-0.0032, -0.0691, +0.0065)  μ=(-0.0034, -3.3974, +0.0070)
  shell 4 (Co): Tr N=6.6041  μ_S=(-0.0004, -3.3254, +0.0001)  μ_L=(-0.0037, -0.0690, +0.0020)  μ=(-0.0041, -3.3944, +0.0021)
  (the other shells' lines are left out)

Our DFT code, high-frequency dielectric tensor by linear response in HSE06, polymorph S5, and the hybrid's share of exact exchange
  2.554   -0.004    0.008
 -0.004    2.569    0.003
  0.008    0.003    2.504
3 / trace = 3 / 7.628 = 0.393

On the structure relaxed in r2SCAN+EpsX+D4, polymorph S5 (52 atoms, P1, 13.246 Å³ an atom). The gaps are between the points of a coarse k-mesh, and so are upper limits
method and order                E (eV)        gap (eV)  net moment (μB)  moments (μB)
r2SCAN+EpsX+D4, lowest order    -89491.15717  7.53      0.0              F |m| 0.00 to 0.28 Co |m| 3.13 to 3.33
r2SCAN+EpsX+D4, parallel spins  -89490.56722  6.659     40.0             F |m| 0.00 to 0.28 Co |m| 3.14 to 3.35
HSE06+D4, lowest order          -89400.2934   3.509     0.0              F |m| 0.00 to 0.32 Co |m| 2.98 to 3.17

The lowest order's own cell after that relaxation, and its moments over 0.3 μB, polymorph S5
a =   5.2885  -0.0005   0.0034  (Å; length 5.289)
b =   0.0009   9.6693  -0.0042  (Å; length 9.669)
c =   2.0376   2.5004  13.4700  (Å; length 13.851)
element  fractional position   moment (μB)
Co       0.4461 0.4359 0.3522  +3.31
Co       0.0655 0.7483 0.0967  +3.31
Co       0.1671 0.1282 0.5520  -3.13
Co       0.9366 0.6787 0.3641  -3.33
Co       0.5650 0.9994 0.0973  -3.31
Co       0.4366 0.9316 0.3641  +3.33
Co       0.0608 0.2514 0.0886  +3.31
Co       0.6653 0.3864 0.5538  +3.13
Co       0.9456 0.1808 0.3517  -3.31
Co       0.5607 0.5012 0.0891  -3.31

Starting structure, polymorph S6, as r²SCAN+rVV10 relaxed it
atoms  volume (Å³ an atom)
52     13.083

Our DFT code, linear response in r²SCAN+U, polymorph S6, in a first state, with U in = Co 4.0 eV, cell repeated 1×1×1
Crystal: 52 atoms, lattice volume = 680.311 Å³
Co (atom 42 and its equivalents): n₀ = 6.6434, χ₀ = -0.1668 eV⁻¹, χ = -0.0936 eV⁻¹, U = 4.682 eV
Co (atom 43 and its equivalents): n₀ = 6.6141, χ₀ = -0.1637 eV⁻¹, χ = -0.0931 eV⁻¹, U = 4.631 eV
Co (atom 44 and its equivalents): n₀ = 6.6950, χ₀ = -0.1873 eV⁻¹, χ = -0.0944 eV⁻¹, U = 5.251 eV
Co (atom 45 and its equivalents): n₀ = 6.6175, χ₀ = -0.1677 eV⁻¹, χ = -0.0943 eV⁻¹, U = 4.634 eV
Co (atom 46 and its equivalents): n₀ = 6.6142, χ₀ = -0.1645 eV⁻¹, χ = -0.0933 eV⁻¹, U = 4.635 eV
Co (atom 47 and its equivalents): n₀ = 6.6176, χ₀ = -0.1678 eV⁻¹, χ = -0.0943 eV⁻¹, U = 4.638 eV
Co (atom 48 and its equivalents): n₀ = 6.6190, χ₀ = -0.1633 eV⁻¹, χ = -0.0927 eV⁻¹, U = 4.665 eV
Co (atom 49 and its equivalents): n₀ = 6.6949, χ₀ = -0.1867 eV⁻¹, χ = -0.0942 eV⁻¹, U = 5.254 eV
(the other sites' lines are left out, though they count in each element's mean)

Our DFT code, linear response in r²SCAN+U, polymorph S6, in the lowest state of the search below, with U in = Co 4.77 eV, cell repeated 1×1×1
Crystal: 52 atoms, lattice volume = 680.311 Å³
Co (atom 42 and its equivalents): n₀ = 6.6217, χ₀ = -0.1577 eV⁻¹, χ = -0.0911 eV⁻¹, U = 4.630 eV
Co (atom 43 and its equivalents): n₀ = 6.5915, χ₀ = -0.1543 eV⁻¹, χ = -0.0905 eV⁻¹, U = 4.570 eV
Co (atom 44 and its equivalents): n₀ = 6.6730, χ₀ = -0.1788 eV⁻¹, χ = -0.0924 eV⁻¹, U = 5.233 eV
Co (atom 45 and its equivalents): n₀ = 6.5941, χ₀ = -0.1580 eV⁻¹, χ = -0.0918 eV⁻¹, U = 4.566 eV
Co (atom 46 and its equivalents): n₀ = 6.5915, χ₀ = -0.1550 eV⁻¹, χ = -0.0907 eV⁻¹, U = 4.573 eV
Co (atom 47 and its equivalents): n₀ = 6.5942, χ₀ = -0.1581 eV⁻¹, χ = -0.0918 eV⁻¹, U = 4.570 eV
Co (atom 48 and its equivalents): n₀ = 6.5967, χ₀ = -0.1541 eV⁻¹, χ = -0.0901 eV⁻¹, U = 4.607 eV
Co (atom 49 and its equivalents): n₀ = 6.6730, χ₀ = -0.1782 eV⁻¹, χ = -0.0922 eV⁻¹, U = 5.234 eV
(the other sites' lines are left out, though they count in each element's mean)

U by element, polymorph S6. The U used comes from the state before the last search, as the mean over that element's sites, and the last column is how far it moves when recalculated in that search's lowest state
element  U used (eV)  from             change (eV)
Co       4.77         linear response  -0.05

Occupation-matrix control in r²SCAN+U, polymorph S6, Co with 6 electrons: 9 of 9 starts converged (the shell has 5 high-spin fillings), and the lowest 9 are listed
start                         above lowest (eV an ion)  gap (eV)  moments (μB)
↑ z2 xz yz x2-y2 xy, ↓ yz     0.0000                    1.94      F |m| 0.00 to 0.31 Co |m| 3.02 to 3.22
↑ z2 xz yz x2-y2 xy, ↓ xz     0.0000                    1.94      F |m| 0.00 to 0.31 Co |m| 3.02 to 3.22
↑ z2 xz yz x2-y2 xy, ↓ xy     0.0000                    1.94      F |m| 0.00 to 0.31 Co |m| 3.02 to 3.22
↑ z2 xz yz x2-y2 xy, ↓ x2-y2  0.0000                    1.94      F |m| 0.00 to 0.31 Co |m| 3.02 to 3.22
↑ z2 xz yz x2-y2 xy, ↓ z2     0.0000                    1.94      F |m| 0.00 to 0.31 Co |m| 3.02 to 3.22
↑ xz yz x2-y2 xy, ↓ yz xy     0.6108                    0.33      F |m| 0.00 to 0.29 Co |m| 1.85 to 3.00
↑ xz yz x2-y2, ↓ xz yz x2-y2  0.6804                    1.02      F |m| 0.00 to 0.12 Co |m| 0.00 to 1.86
↑ xz yz x2-y2 xy, ↓ xz yz     0.6844                    0.27      F |m| 0.00 to 0.17 Co |m| 1.87 to 1.98
↑ xz yz xy, ↓ xz yz xy        1.0619                    1.60      Co |m| 0.00 to 0.00

The routes to the ground state at that U, polymorph S6. Each is named for its start, which the run is free to leave. The fillings tried have the nominal charge's count of electrons, or one within an electron of it. Where none of them beat the state that the search began with, an element's lowest filling is that state's
route                          E (eV)         gap (eV)  moments (μB)
lowest of all                  -89528.73165   2.775     F |m| 0.00 to 0.30 Co |m| 3.00 to 3.19
each element's lowest filling  -89527.99969   1.944     F |m| 0.00 to 0.31 Co |m| 3.02 to 3.22
Our code's search              -89528.73165   2.775     F |m| 0.00 to 0.30 Co |m| 3.00 to 3.19
U-ramping                      not converged            none

Unlike fillings after relaxation of the cell and atoms in r²SCAN+U+D4, polymorph S6. The spin orders are calculated on filling 1
state      atoms  volume (Å³ an atom)  space group  E (eV)        gap (eV)  moments (μB)
filling 1  52     13.439               P1           -89530.3636   2.104     F |m| 0.00 to 0.31 Co |m| 3.02 to 3.22
filling 2  52     13.196               P1           -89525.02428  0.971     F |m| 0.00 to 0.30 Co |m| 1.87 to 2.99

The same in HSE06+D4, polymorph S6
state      E (eV)        gap (eV)  moments (μB)
filling 1  -89397.50616  2.762     F |m| 0.00 to 0.33 Co |m| 0.01 to 3.22
filling 2  -89393.7874   2.338     F |m| 0.00 to 0.33 Co |m| 1.74 to 3.00

The primitive cell to which the supercells and wavevectors below refer, and its spins, polymorph S6
a =   5.3324   0.0005  -0.0209  (Å; length 5.332)
b =  -0.0017   9.6698  -0.0086  (Å; length 9.670)
c =  -2.0097  -2.3420  13.5628  (Å; length 13.909)
element  fractional position   moment (μB)
Co       0.0479 0.9794 0.6502  +3.18
Co       0.6645 0.2885 0.9100  +3.21
Co       0.7703 0.6728 0.4509  +3.02
Co       0.5465 0.2221 0.6418  +3.22
Co       0.1644 0.5376 0.9103  +3.21
Co       0.0464 0.4735 0.6417  +3.22
Co       0.6713 0.7878 0.9132  +3.20
Co       0.2717 0.9299 0.4519  +3.03
Co       0.5481 0.7198 0.6497  +3.18
Co       0.1722 0.0408 0.9144  +3.20

Collinear spin orders in r²SCAN+U, polymorph S6: the lowest 14 of 32, each against parallel spins in its own supercell (rows of the matrix on the primitive cell)
supercell    spins                 above parallel (meV a primitive cell)  gap (eV)
100/010/001  uuddduuudd            -751.293                               2.95
100/010/001  uuudduuddd            -695.379                               2.94
100/010/001  uddduududu            -631.743                               2.95
100/010/001  ududuudddu            -574.402                               2.91
100/010/001  uduuududdd            -525.762                               2.74
100/010/001  uudduududu            -521.116                               2.59
101/010/002  uuddudddudduuuduuudu  -460.777                               2.56
100/010/001  uuududduud            -454.814                               2.64
101/010/002  uuudduuddddduuudduuu  -447.618                               2.68
101/010/002  duddududuuuduuduuudd  -447.528                               2.62
100/010/001  udduuduudd            -433.739                               2.71
101/010/002  uuddudduuddduduuuddu  -431.898                               2.50
100/010/001  uuduudddud            -430.653                               2.65
100/010/001  uuuudddddu            -403.017                               2.75

The order that is called the lowest from here on, polymorph S6
uuddduuudd in 100/010/001

Heisenberg fit, E = −Σ J s·s′ over pairs of unit spins within 8.25 Å, polymorph S6: 32 orders, rms energy 416.431 meV, rms miss of an order that is left out 15.343 meV
pair   distance (Å)  pairs a cell  J (meV)         error (meV)
Co–Co  3.13–3.13     2             -9.799          1.191
Co–Co  3.56–3.67     24            -14.937         0.190
Co–Co  3.81–3.83     2             -3.598          1.043
Co–Co  4.60–4.80     3             1.416           1.021
Co–Co  4.80–4.98     9             -0.321          0.349
Co–Co  5.03–5.20     14            -0.113          0.235
Co–Co  5.33–5.52     12            -0.249          0.211
Co–Co  5.62–5.73     6             -0.342          0.423
Co–Co  5.94–6.09     8             -0.125          0.263
Co–Co  6.32–6.52     10            -0.163          0.229
Co–Co  6.61–6.77     6             not determined
Co–Co  6.82–6.85     2             not determined
Co–Co  7.16–7.35     20            -0.086          0.124
Co–Co  7.37–7.44     4             not determined
Co–Co  7.59–7.78     26            not determined
Co–Co  7.81–8.00     14            not determined
Co–Co  8.01–8.17     14            not determined

Our DFT code, HSE06, polymorph S6, the lowest order, run in supercell 100/010/001
Crystal: 52 atoms, lattice volume = 698.833 Å³
Magnetization: 0.0000 μB (238.0000 up, 238.0000 down)
Absolute magnetization: 37.6481 μB (∫|ρ↑−ρ↓|, with the PAW one-centre terms)
E sigma→0 (E₀):  -89395.833866 eV

Our DFT code, HSE06, polymorph S6, a rival (uuudduuddd in 100/010/001), run in supercell 100/010/001
Crystal: 52 atoms, lattice volume = 698.833 Å³
Magnetization: 0.0000 μB (238.0000 up, 238.0000 down)
Absolute magnetization: 37.6568 μB (∫|ρ↑−ρ↓|, with the PAW one-centre terms)
E sigma→0 (E₀):  -89395.776521 eV

That rival above the lowest order, polymorph S6. It is the closest among the orders that fit one supercell with the lowest, kept their moments before the hybrid and differ from it in the fitted pairs' alignments. The hybrid's difference is rounded to a hundredth of a meV
functional  meV a primitive cell
r²SCAN+U    55.914
HSE06       57.340

Classical Monte Carlo on the fitted couplings, without anisotropy, polymorph S6. Those that aren't determined keep the damped fit's own values. The order parameter m is the root of the spins' share in their strongest wavevector, and the other columns are the largest cell's. χ is from the net moment's mean square with nothing subtracted, so in a cell with a net moment it grows with the cell
T (K)  m, 480 spins  m, 1280 spins  m, 2880 spins  C (k_B a spin)  χ (μB/T a spin)  net moment / saturation  wavevector
7.32   0.895         0.756          0.849          0.95            0.00288          0.002                    0 0 0
9.71   0.812         0.699          0.713          1.18            0.00265          0.002                    0 0 0.25
12     0.854         0.762          0.765          0.68            0.00286          0.002                    0 0 0.25
15.9   0.817         0.657          0.753          1.12            0.00275          0.002                    0 0 0
20     0.792         0.767          0.764          0.95            0.00286          0.003                    0 0 0.25
26.1   0.881         0.708          0.730          1.07            0.00287          0.003                    0 0 0.25
34.7   0.794         0.774          0.704          1.14            0.00299          0.004                    0 0 0
46.1   0.778         0.732          0.613          0.97            0.00327          0.004                    0 0 0
57     0.752         0.637          0.582          1.03            0.00283          0.005                    0 0 0
75.6   0.751         0.627          0.635          1.38            0.00314          0.006                    0 0 0.5
93.5   0.680         0.639          0.556          1.29            0.00325          0.006                    0 0 0
124    0.593         0.521          0.491          1.07            0.00345          0.007                    0 0 0.25
153    0.492         0.416          0.381          1.33            0.00346          0.008                    0 0 0
204    0.302         0.219          0.158          0.87            0.00377          0.010                    0 0 0.25
270    0.254         0.166          0.117          0.46            0.00368          0.011                    0 0 0.25
334    0.245         0.158          0.110          0.27            0.00328          0.012                    0 0.167 0.25

Peaks in that Monte Carlo, polymorph S6
spins  peak of m's variance (K)  maximum of smoothed C (K)  its height (k_B a spin)
480    55.54                     153                        1.58
1280   28.64                     165                        1.69
2880   23.79                     165                        1.49
peak of m's variance for 8 sets of couplings drawn from the fit's errors, each cooled through half as many temperatures, 480 spins (K): 70.7, 21.29, 16.13, 56.66, 96.0, 33.66, 103.75, 22.4
their standard deviation (K): 34.69
m at the lowest temperature (2 K), from the smallest cell to the largest: 0.909, 0.801, 0.846
the largest cell's strongest wavevector at the 21 temperatures below the peak: 0 0 0 at 11; 0 0 0.25 at 8; 0 0 0.5 at 2
its highest m there: 0.876
m stays large well above the peak of its variance, so that peak may lie below the temperature at which the order is lost
changes of that wavevector where m > 0.7: 8.43–9.71 K, [0.0, 0.0, 0.0] to [0.0, 0.0, 0.25]; 12.01–12.89 K, [0.0, 0.0, 0.25] to [0.0, 0.0, 0.0]; 17.1–18.36 K, [0.0, 0.0, 0.0] to [0.0, 0.0, 0.5]; 18.36–20.0 K, [0.0, 0.0, 0.5] to [0.0, 0.0, 0.25]

The lowest order after its own relaxation in r²SCAN+U+D4, polymorph S6
state         atoms  volume (Å³ an atom)  space group  E (eV)        gap (eV)  moments (μB)
lowest order  52     13.511               P1           -89531.14968  3.011     F |m| 0.00 to 0.30 Co |m| 3.00 to 3.19



Our DFT code, the lowest of the runs with spin–orbit coupling, polymorph S6. Fully relativistic potentials give this energy a zero of its own.
  R²SCAN+U gives a shell that isn't half full too little orbital moment, in an f shell by several times, so its orbital and total
  moments here are unreliable
Magnetization: |M| = 0.0015 μB,  M = (-0.0000, +0.0015, -0.0000) μB
E sigma→0 (E₀):  -89511.574761 eV
--- Hubbard shell moments (per corrected site; Tr N in electrons; μ in μ_B) ---
  shell 0 (Co): Tr N=6.6248  μ_S=(+2.3450, +0.0001, +2.3453)  μ_L=(+0.0485, +0.0008, +0.0525)  μ=(+2.3934, +0.0009, +2.3979)
  shell 1 (Co): Tr N=6.6033  μ_S=(+2.3526, +0.0001, +2.3522)  μ_L=(+0.0471, +0.0005, +0.0405)  μ=(+2.3997, +0.0006, +2.3927)
  shell 2 (Co): Tr N=6.6789  μ_S=(-2.3064, -0.0002, -2.3067)  μ_L=(-0.0443, -0.0059, -0.0490)  μ=(-2.3507, -0.0061, -2.3557)
  shell 3 (Co): Tr N=6.6057  μ_S=(-2.3531, -0.0002, -2.3531)  μ_L=(-0.0576, -0.0086, -0.0470)  μ=(-2.4107, -0.0088, -2.4001)
  shell 4 (Co): Tr N=6.6034  μ_S=(-2.3525, +0.0001, -2.3521)  μ_L=(-0.0463, +0.0022, -0.0402)  μ=(-2.3987, +0.0023, -2.3923)
  (the other shells' lines are left out)

Our DFT code, high-frequency dielectric tensor by linear response in HSE06, polymorph S6, and the hybrid's share of exact exchange
  2.554    0.005   -0.009
  0.005    2.572    0.006
 -0.009    0.006    2.502
3 / trace = 3 / 7.628 = 0.393

On the structure relaxed in r2SCAN+EpsX+D4, polymorph S6 (52 atoms, P1, 13.253 Å³ an atom). The gaps are between the points of a coarse k-mesh, and so are upper limits
method and order                E (eV)        gap (eV)  net moment (μB)  moments (μB)
r2SCAN+EpsX+D4, lowest order    -89491.12828  7.517     0.0              F |m| 0.00 to 0.28 Co |m| 3.13 to 3.33
r2SCAN+EpsX+D4, parallel spins  -89490.53687  6.688     40.0             F |m| 0.00 to 0.28 Co |m| 3.14 to 3.35
HSE06+D4, lowest order          -89400.26865  3.506     0.0              F |m| 0.00 to 0.32 Co |m| 2.98 to 3.17

The lowest order's own cell after that relaxation, and its moments over 0.3 μB, polymorph S6
a =   5.2865   0.0005   0.0013  (Å; length 5.286)
b =  -0.0018   9.6713  -0.0117  (Å; length 9.671)
c =  -1.9365  -2.3467  13.4819  (Å; length 13.821)
element  fractional position   moment (μB)
Co       0.0508 0.9784 0.6516  +3.31
Co       0.6595 0.2876 0.9084  +3.31
Co       0.7785 0.6711 0.4514  -3.13
Co       0.5452 0.2216 0.6414  -3.33
Co       0.1596 0.5378 0.9091  -3.31
Co       0.0454 0.4740 0.6417  +3.33
Co       0.6679 0.7889 0.9141  +3.30
Co       0.2797 0.9306 0.4523  +3.13
Co       0.5511 0.7218 0.6513  -3.31
Co       0.1684 0.0403 0.9149  -3.30

Starting structure, polymorph S63, as r²SCAN+rVV10 relaxed it
atoms  volume (Å³ an atom)
52     13.143

Our DFT code, linear response in r²SCAN+U, polymorph S63, in a first state, with U in = Co 4.0 eV, cell repeated 1×1×1
Crystal: 52 atoms, lattice volume = 683.413 Å³
Co (atom 42 and its equivalents): n₀ = 6.6186, χ₀ = -0.1617 eV⁻¹, χ = -0.0927 eV⁻¹, U = 4.607 eV
Co (atom 43 and its equivalents): n₀ = 6.6195, χ₀ = -0.1630 eV⁻¹, χ = -0.0926 eV⁻¹, U = 4.667 eV
Co (atom 44 and its equivalents): n₀ = 6.7466, χ₀ = -0.1951 eV⁻¹, χ = -0.1002 eV⁻¹, U = 4.851 eV
Co (atom 45 and its equivalents): n₀ = 6.6151, χ₀ = -0.1628 eV⁻¹, χ = -0.0928 eV⁻¹, U = 4.626 eV
Co (atom 46 and its equivalents): n₀ = 6.6196, χ₀ = -0.1615 eV⁻¹, χ = -0.0923 eV⁻¹, U = 4.647 eV
Co (atom 47 and its equivalents): n₀ = 6.6205, χ₀ = -0.1636 eV⁻¹, χ = -0.0934 eV⁻¹, U = 4.589 eV
Co (atom 48 and its equivalents): n₀ = 6.6189, χ₀ = -0.1639 eV⁻¹, χ = -0.0932 eV⁻¹, U = 4.626 eV
Co (atom 49 and its equivalents): n₀ = 6.7481, χ₀ = -0.1960 eV⁻¹, χ = -0.1002 eV⁻¹, U = 4.874 eV
(the other sites' lines are left out, though they count in each element's mean)

Our DFT code, linear response in r²SCAN+U, polymorph S63, in the lowest state of the search below, with U in = Co 4.67 eV, cell repeated 1×1×1
Crystal: 52 atoms, lattice volume = 683.413 Å³
Co (atom 42 and its equivalents): n₀ = 6.5990, χ₀ = -0.1537 eV⁻¹, χ = -0.0904 eV⁻¹, U = 4.554 eV
Co (atom 43 and its equivalents): n₀ = 6.5999, χ₀ = -0.1548 eV⁻¹, χ = -0.0903 eV⁻¹, U = 4.615 eV
Co (atom 44 and its equivalents): n₀ = 6.7272, χ₀ = -0.1885 eV⁻¹, χ = -0.0986 eV⁻¹, U = 4.835 eV
Co (atom 45 and its equivalents): n₀ = 6.5951, χ₀ = -0.1545 eV⁻¹, χ = -0.0906 eV⁻¹, U = 4.568 eV
Co (atom 46 and its equivalents): n₀ = 6.6002, χ₀ = -0.1535 eV⁻¹, χ = -0.0900 eV⁻¹, U = 4.594 eV
Co (atom 47 and its equivalents): n₀ = 6.6007, χ₀ = -0.1557 eV⁻¹, χ = -0.0913 eV⁻¹, U = 4.530 eV
Co (atom 48 and its equivalents): n₀ = 6.5991, χ₀ = -0.1558 eV⁻¹, χ = -0.0910 eV⁻¹, U = 4.572 eV
Co (atom 49 and its equivalents): n₀ = 6.7289, χ₀ = -0.1893 eV⁻¹, χ = -0.0986 eV⁻¹, U = 4.857 eV
(the other sites' lines are left out, though they count in each element's mean)

U by element, polymorph S63. The U used comes from the state before the last search, as the mean over that element's sites, and the last column is how far it moves when recalculated in that search's lowest state
element  U used (eV)  from             change (eV)
Co       4.67         linear response  -0.04

Occupation-matrix control in r²SCAN+U, polymorph S63, Co with 6 electrons: 9 of 9 starts converged (the shell has 5 high-spin fillings), and the lowest 9 are listed
start                         above lowest (eV an ion)  gap (eV)  moments (μB)
↑ z2 xz yz x2-y2 xy, ↓ xy     0.0000                    2.40      F |m| 0.00 to 0.24 Co |m| 2.95 to 3.22
↑ z2 xz yz x2-y2 xy, ↓ yz     0.0000                    2.40      F |m| 0.00 to 0.24 Co |m| 2.95 to 3.22
↑ z2 xz yz x2-y2 xy, ↓ xz     0.0000                    2.40      F |m| 0.00 to 0.24 Co |m| 2.95 to 3.22
↑ z2 xz yz x2-y2 xy, ↓ x2-y2  0.0000                    2.40      F |m| 0.00 to 0.24 Co |m| 2.95 to 3.22
↑ z2 xz yz x2-y2 xy, ↓ z2     0.0000                    2.40      F |m| 0.00 to 0.24 Co |m| 2.95 to 3.22
↑ yz x2-y2 xy, ↓ yz x2-y2 xy  0.6901                    1.81      Co |m| 0.00 to 1.77
↑ xz yz x2-y2 xy, ↓ yz xy     0.7129                    0.74      Co |m| 1.77 to 1.96
↑ xz yz x2-y2 xy, ↓ xz xy     0.7169                    0.76      Co |m| 1.76 to 1.97
↑ xz yz xy, ↓ xz yz xy        0.7300                    2.50      Co |m| 0.01 to 0.06

The routes to the ground state at that U, polymorph S63. Each is named for its start, which the run is free to leave. The fillings tried have the nominal charge's count of electrons, or one within an electron of it. Where none of them beat the state that the search began with, an element's lowest filling is that state's
route                          E (eV)         gap (eV)  moments (μB)
lowest of all                  -89528.20278   2.893     F |m| 0.00 to 0.24 Co |m| 2.94 to 3.19
each element's lowest filling  -89527.52458   2.402     F |m| 0.00 to 0.24 Co |m| 2.95 to 3.22
Our code's search              -89528.20278   2.893     F |m| 0.00 to 0.24 Co |m| 2.94 to 3.19
U-ramping                      not converged            none

Unlike fillings after relaxation of the cell and atoms in r²SCAN+U+D4, polymorph S63. The spin orders are calculated on filling 1
state                      atoms  volume (Å³ an atom)  space group  E (eV)        gap (eV)  moments (μB)
filling 1                  52     13.478               P1           -89529.86568  2.362     F |m| 0.00 to 0.24 Co |m| 2.96 to 3.23
filling 2 (stopped short)  52     12.192               P1           -89524.72496  0.986     Co |m| 0.01 to 1.82

The primitive cell to which the supercells and wavevectors below refer, and its spins, polymorph S63
a =   5.2640  -0.0026   0.0122  (Å; length 5.264)
b =   0.0317   9.7869  -0.0325  (Å; length 9.787)
c =   2.5074   2.3708  13.6015  (Å; length 14.032)
element  fractional position   moment (μB)
Co       0.5871 0.6147 0.6400  +3.21
Co       0.8942 0.8025 0.8987  +3.20
Co       0.4421 0.2714 0.4125  +2.96
Co       0.0862 0.8679 0.6336  +3.22
Co       0.3942 0.0544 0.8975  +3.20
Co       0.5869 0.1147 0.6342  +3.23
Co       0.8883 0.3022 0.9045  +3.22
Co       0.4476 0.7644 0.4114  +2.96
Co       0.0873 0.3637 0.6390  +3.21
Co       0.3883 0.5508 0.9056  +3.22

Collinear spin orders in r²SCAN+U, polymorph S63: the lowest 14 of 27, each against parallel spins in its own supercell (rows of the matrix on the primitive cell)
supercell    spins                 above parallel (meV a primitive cell)  gap (eV)
100/010/001  uuudduuudd            -708.608                               2.95
100/010/001  uuddduuudd            -705.059                               2.96
100/010/001  uuudduuddd            -688.137                               2.95
100/010/001  uuddduuddd            -685.010                               2.95
100/010/001  ududuududu            -568.948                               2.93
100/010/001  uddduudddu            -544.404                               2.89
100/010/001  uduuududdd            -514.329                               2.87
100/010/001  uuuuduuudd            -513.549                               2.71
100/010/001  uddduudduu            -476.614                               2.72
100/010/001  uuddudduud            -466.004                               2.84
101/010/002  ududddududdududuuudu  -444.664                               2.79
100/010/001  uuududddud            -437.860                               2.80
100/010/001  udduuduudd            -398.463                               2.79
100/010/001  udduuduuud            -387.363                               2.77

The order that is called the lowest from here on, polymorph S63
uuudduuudd in 100/010/001

Heisenberg fit, E = −Σ J s·s′ over pairs of unit spins within 7.75 Å, polymorph S63: 27 orders, rms energy 446.259 meV, rms miss of an order that is left out 15.451 meV
pair   distance (Å)  pairs a cell  J (meV)         error (meV)
Co–Co  3.45–3.64     24            -15.460         0.174
Co–Co  4.75–4.93     17            -0.599          0.277
Co–Co  4.96–5.15     7             0.798           0.585
Co–Co  5.19–5.36     20            0.130           0.212
Co–Co  6.02–6.15     14            -0.546          0.258
Co–Co  6.33–6.36     2             not determined
Co–Co  6.66–6.85     8             not determined
Co–Co  7.00–7.20     18            0.020           0.203
Co–Co  7.20–7.38     13            not determined
Co–Co  7.42–7.42     1             not determined
Co–Co  7.65–7.75     7             not determined

Our DFT code, HSE06, polymorph S63, the lowest order, run in supercell 100/010/001
Crystal: 52 atoms, lattice volume = 700.835 Å³
Magnetization: 8.0000 μB (242.0000 up, 234.0000 down)
Absolute magnetization: 37.7726 μB (∫|ρ↑−ρ↓|, with the PAW one-centre terms)
E sigma→0 (E₀):  -89395.424409 eV

Our DFT code, HSE06, polymorph S63, a rival (uuddduuudd in 100/010/001), run in supercell 100/010/001
Crystal: 52 atoms, lattice volume = 700.835 Å³
Magnetization: 0.0000 μB (238.0000 up, 238.0000 down)
Absolute magnetization: 37.7700 μB (∫|ρ↑−ρ↓|, with the PAW one-centre terms)
E sigma→0 (E₀):  -89395.418801 eV

That rival above the lowest order, polymorph S63. It is the closest among the orders that fit one supercell with the lowest, kept their moments before the hybrid and differ from it in the fitted pairs' alignments. The hybrid's difference is rounded to a hundredth of a meV
functional  meV a primitive cell
r²SCAN+U    3.549
HSE06       5.610

Classical Monte Carlo on the fitted couplings, without anisotropy, polymorph S63. Those that aren't determined keep the damped fit's own values. The order parameter m is the root of the spins' share in their strongest wavevector, and the other columns are the largest cell's. χ is from the net moment's mean square with nothing subtracted, so in a cell with a net moment it grows with the cell
T (K)  m, 480 spins  m, 1280 spins  m, 2880 spins  C (k_B a spin)  χ (μB/T a spin)  net moment / saturation  wavevector
32.4   0.764         0.789          0.775          0.90            0.0162           0.008                    0 0 0.5
43     0.763         0.670          0.766          0.93            0.0193           0.010                    0 0 0.5
53.1   0.675         0.574          0.612          0.74            0.0118           0.009                    0 0 0.5
70.5   0.655         0.548          0.657          0.84            0.00793          0.009                    0 0 0.5
87.2   0.614         0.532          0.532          0.92            0.01             0.011                    0 0 0.25
116    0.596         0.499          0.583          1.02            0.00581          0.009                    0 0 0.25
150    0.514         0.463          0.435          1.08            0.0051           0.010                    0 0 0.25
190    0.393         0.323          0.249          1.54            0.00389          0.010                    0 0 0.25
252    0.262         0.176          0.127          0.64            0.00366          0.011                    0 0 0.25
312    0.249         0.162          0.113          0.37            0.00358          0.012                    0 0 0.25
414    0.244         0.155          0.106          0.17            0.00299          0.013                    0 0.333 0
